# Excerpts of the magnetic runs: CuBPbBr7 (part 5 of 5)

These runs are our DFT code's, and start from VASP's structure. Unless another functional is named they are based on r²SCAN, with a Hubbard U where the polymorph has one.

The nominal charges in CuBPbBr7 are Cu +2, B +3, Pb +2 and Br -1.


Our DFT code, the lowest of the runs with spin–orbit coupling, polymorph S7. Fully relativistic potentials give this energy a zero of its own.
  R²SCAN+U gives a shell that isn't half full too little orbital moment, in an f shell by several times, so its orbital and total
  moments here are unreliable
Magnetization: |M| = 0.0000 μB,  M = (-0.0000, +0.0000, -0.0000) μB
E sigma→0 (E₀):  -305643.217429 eV
--- Hubbard shell moments (per corrected site; Tr N in electrons; μ in μ_B) ---
  shell 0 (Cu): Tr N=9.5470  μ_S=(-0.0444, +0.3599, +0.2024)  μ_L=(+0.0014, +0.0078, +0.0032)  μ=(-0.0430, +0.3677, +0.2057)
  shell 1 (Cu): Tr N=9.5477  μ_S=(-0.0444, +0.3599, +0.2024)  μ_L=(+0.0019, +0.0078, +0.0032)  μ=(-0.0425, +0.3677, +0.2056)
  shell 2 (Cu): Tr N=9.5470  μ_S=(+0.0444, -0.3599, -0.2024)  μ_L=(-0.0014, -0.0078, -0.0032)  μ=(+0.0430, -0.3677, -0.2057)
  shell 3 (Cu): Tr N=9.5477  μ_S=(-0.0444, +0.3599, +0.2024)  μ_L=(+0.0019, +0.0078, +0.0032)  μ=(-0.0425, +0.3677, +0.2056)
  shell 4 (Cu): Tr N=9.5470  μ_S=(+0.0444, -0.3599, -0.2024)  μ_L=(-0.0014, -0.0078, -0.0032)  μ=(+0.0430, -0.3677, -0.2057)
  (the other shells' lines are left out)



Our DFT code, high-frequency dielectric tensor by linear response in HSE06, polymorph S7, and the hybrid's share of exact exchange
  3.609   -0.314    0.222
 -0.314    3.816    0.055
  0.222    0.055    3.372
3 / trace = 3 / 10.797 = 0.278
Our DFT code warned that the k-mesh looks too coarse for this response.

On the structure relaxed in r2SCAN+EpsX+D4, polymorph S7 (80 atoms, P-1, 30.96 Å³ an atom). The gaps are between the points of a coarse k-mesh, and so are upper limits
method and order                E (eV)         gap (eV)  net moment (μB)  moments (μB)
r2SCAN+EpsX+D4, lowest order    -306057.98217  3.412     0.0              Cu +0.63,+0.63,-0.63,+0.63,-0.63,-0.63,+0.63,-0.63 Br |m| 0.00 to 0.14
r2SCAN+EpsX+D4, parallel spins  -306057.95512  3.21      8.0              Cu +0.63,+0.63,+0.63,+0.63,+0.63,+0.63,+0.63,+0.63 Br |m| 0.00 to 0.14
HSE06+D4, lowest order          -305550.23726  2.047     0.0              Cu +0.56,+0.56,-0.56,+0.56,-0.56,-0.56,+0.56,-0.56 Br |m| 0.00 to 0.15

The lowest order's own cell after that relaxation, and its moments over 0.3 μB, polymorph S7
a =   4.9976   6.1368   0.0428  (Å; length 7.914)
b =  11.8775  -6.0153   0.0221  (Å; length 13.314)
c =  -4.8907  -0.2198 -24.0778  (Å; length 24.571)
element  fractional position   moment (μB)
Cu       0.6245 0.6251 1.0000  +0.63
Cu       0.3761 0.8749 0.0002  +0.63
Cu       0.8763 0.8752 0.0003  -0.63
Cu       0.6246 0.1253 0.0000  +0.63
Cu       0.1245 0.1251 1.0000  -0.63
Cu       0.8761 0.3749 0.0002  -0.63
Cu       0.3763 0.3752 0.0003  +0.63
Cu       0.1246 0.6253 0.0000  -0.63

Starting structure, polymorph S8, as r²SCAN+rVV10 relaxed it
atoms  volume (Å³ an atom)
20     30.378

Our DFT code, linear response in r²SCAN+U, polymorph S8, in a first state, with U in = Cu 4.0 eV, cell repeated 2×2×1
Crystal: 80 atoms, lattice volume = 2430.216 Å³
Cu (atom 2 and its equivalents): n₀ = 9.5427, χ₀ = -0.1310 eV⁻¹, χ = -0.0891 eV⁻¹, U = 3.592 eV
Cu (atom 3 and its equivalents): n₀ = 9.5454, χ₀ = -0.1307 eV⁻¹, χ = -0.0887 eV⁻¹, U = 3.624 eV

Our DFT code, linear response in r²SCAN+U, polymorph S8, in the lowest state of the search below, with U in = Cu 3.61 eV, cell repeated 2×2×1
Crystal: 80 atoms, lattice volume = 2430.216 Å³
Cu (atom 2 and its equivalents): n₀ = 9.5386, χ₀ = -0.1315 eV⁻¹, χ = -0.0896 eV⁻¹, U = 3.555 eV
Cu (atom 3 and its equivalents): n₀ = 9.5413, χ₀ = -0.1313 eV⁻¹, χ = -0.0892 eV⁻¹, U = 3.587 eV

U by element, polymorph S8. The U used comes from the state before the last search, as the mean over that element's sites, and the last column is how far it moves when recalculated in that search's lowest state
element  U used (eV)  from             change (eV)
Cu       3.61         linear response  -0.04

Occupation-matrix control in r²SCAN+U, polymorph S8, Cu with 9 electrons: 5 of 5 starts converged (the shell has 5 high-spin fillings), and the lowest 5 are listed
start                                  above lowest (eV an ion)  gap (eV)  moments (μB)
↑ z2 xz yz x2-y2 xy, ↓ z2 xz yz xy     0.0000                    0.62      Cu +0.47,+0.47 Br |m| 0.00 to 0.18
↑ z2 xz yz x2-y2 xy, ↓ xz yz x2-y2 xy  0.0000                    0.62      Cu +0.47,+0.47 Br |m| 0.00 to 0.18
↑ z2 xz yz x2-y2 xy, ↓ z2 xz x2-y2 xy  0.1004                    0.00      Cu -0.11,+0.48
↑ z2 xz yz x2-y2 xy, ↓ z2 xz yz x2-y2  0.1953                    0.00      Cu +0.00,+0.00
↑ z2 xz yz x2-y2 xy, ↓ z2 yz x2-y2 xy  0.1977                    0.00      Cu +0.01,+0.05

Our DFT code, U-ramping in r²SCAN+U, polymorph S8 (some columns)
ramp step   1: up U = 0.0000 eV  F+E_penalty+E_count = -76530.28348367 eV  (n_scf = 30, accepted)
ramp step   2: up U = 0.2500 eV  F+E_penalty+E_count = -76530.21251284 eV  (n_scf = 8, accepted)
ramp step   3: up U = 0.5000 eV  F+E_penalty+E_count = -76530.14174814 eV  (n_scf = 8, accepted)
ramp step   4: up U = 1.0000 eV  F+E_penalty+E_count = -76530.00081484 eV  (n_scf = 9, accepted)
ramp step   5: up U = 1.5000 eV  F+E_penalty+E_count = -76529.86064658 eV  (n_scf = 9, accepted)
ramp step   6: up U = 2.2500 eV  F+E_penalty+E_count = -76529.65177376 eV  (n_scf = 11, accepted)
ramp step   7: up U = 3.0000 eV  F+E_penalty+E_count = -76529.44451850 eV  (n_scf = 11, accepted)
ramp step   8: up U = 3.6100 eV  F+E_penalty+E_count = -76529.27714534 eV  (n_scf = 11, accepted)

The routes to the ground state at that U, polymorph S8. Each is named for its start, which the run is free to leave. The fillings tried have the nominal charge's count of electrons, or one within an electron of it. Where none of them beat the state that the search began with, an element's lowest filling is that state's
route                          E (eV)        gap (eV)  moments (μB)
lowest of all                  -76529.27715  0.62      Cu +0.47,+0.47 Br |m| 0.00 to 0.18
each element's lowest filling  -76529.27714  0.62      Cu +0.47,+0.47 Br |m| 0.00 to 0.18
Our code's search              -76528.88646  0.0       Cu +0.00,+0.00
U-ramping                      -76529.27715  0.62      Cu +0.47,+0.47 Br |m| 0.00 to 0.18

The state that goes on, after relaxation of the cell and atoms in r²SCAN+U+D4, polymorph S8
state      atoms  volume (Å³ an atom)  space group  E (eV)        gap (eV)  moments (μB)
filling 1  20     31.053               P1           -76531.24967  0.622     Cu +0.47,+0.47 Br |m| 0.00 to 0.19

The primitive cell to which the supercells and wavevectors below refer, and its spins, polymorph S8
a =   4.2404  -0.0086   0.0001  (Å; length 4.240)
b =   0.7245   6.1109   0.0079  (Å; length 6.154)
c =   1.8211   1.5444  23.9641  (Å; length 24.083)
element  fractional position   moment (μB)
Cu       0.3242 0.0355 0.0001  +0.47
Cu       0.8174 0.5353 0.9996  +0.47

Collinear spin orders in r²SCAN+U, polymorph S8: the lowest 14 of 48, each against parallel spins in its own supercell (rows of the matrix on the primitive cell)
supercell    spins     above parallel (meV a primitive cell)  gap (eV)
101/013/004  uududdud  -30.955                                1.05
101/010/002  uudd      -30.864                                1.04
100/011/002  uddu      -30.777                                1.04
101/013/004  ududdudu  -29.829                                1.04
101/013/004  uuuudddd  -29.361                                1.04
101/013/004  uuuddddu  -28.328                                1.04
101/010/002  uddu      -28.228                                1.03
100/011/002  uudd      -28.131                                1.04
101/010/003  uuuudd    -21.873                                0.94
101/012/003  ududdu    -21.631                                0.96
100/011/003  uuuddd    -21.552                                0.96
101/010/003  uuuddd    -21.432                                0.95
101/012/003  uuuddu    -20.102                                0.94
101/010/003  uuuddu    -20.003                                0.95

The order that is called the lowest from here on, polymorph S8
uudd in 101/010/002
It lies 0.091 meV a primitive cell above uududdud in 101/013/004, and is taken because a near-tie goes to the earlier supercell in a fixed list, and to parallel spins.

Heisenberg fit, E = −Σ J s·s′ over pairs of unit spins within 13.5 Å, polymorph S8: 47 orders, rms energy 19.372 meV, rms miss of an order that is left out 1.593 meV
pair   distance (Å)  pairs a cell  J (meV)  error (meV)
Cu–Cu  3.52–3.54     2             8.784    0.173
Cu–Cu  3.91–3.95     2             0.013    0.169
Cu–Cu  4.24–4.24     2             0.090    0.170
Cu–Cu  6.15–6.15     2             0.078    0.132
Cu–Cu  6.71–6.76     2             -0.023   0.229
Cu–Cu  7.06–7.06     2             -11.519  0.147
Cu–Cu  7.35–7.41     2             0.280    0.218
Cu–Cu  7.87–7.87     2             -0.188   0.173
Cu–Cu  8.48–8.48     2             -0.088   0.107
Cu–Cu  9.23–9.23     2             0.003    0.154
Cu–Cu  9.70–9.72     2             0.125    0.153
Cu–Cu  9.88–9.89     2             0.015    0.189
Cu–Cu  10.57–10.66   3             -0.407   0.129
Cu–Cu  10.72–10.72   1             -0.039   0.211
Cu–Cu  11.04–11.04   2             -0.033   0.181
Cu–Cu  11.35–11.40   2             -0.054   0.190
Cu–Cu  11.78–11.82   2             -0.155   0.156
Cu–Cu  12.31–12.31   2             -0.114   0.100
Cu–Cu  12.54–12.55   2             -0.047   0.149
Cu–Cu  12.72–12.72   2             0.003    0.137
Cu–Cu  13.21–13.25   2             0.110    0.176
Cu–Cu  13.47–13.48   4             -0.014   0.131

Our DFT code, HSE06, polymorph S8, the lowest order, run in supercell 101/010/002
Crystal: 40 atoms, lattice volume = 1242.133 Å³
Magnetization: 0.0000 μB (170.0000 up, 170.0000 down)
Absolute magnetization: 4.0996 μB (∫|ρ↑−ρ↓|, with the PAW one-centre terms)
E sigma→0 (E₀):  -152766.095203 eV

Our DFT code, HSE06, polymorph S8, a rival (uddu in 101/010/002), run in supercell 101/010/002
Crystal: 40 atoms, lattice volume = 1242.133 Å³
Magnetization: 0.0000 μB (170.0000 up, 170.0000 down)
Absolute magnetization: 4.0974 μB (∫|ρ↑−ρ↓|, with the PAW one-centre terms)
E sigma→0 (E₀):  -152766.090565 eV

That rival above the lowest order, polymorph S8. It is the closest among the orders that fit one supercell with the lowest, kept their moments before the hybrid and differ from it in the fitted pairs' alignments. The hybrid's difference is rounded to a hundredth of a meV
functional  meV a primitive cell
r²SCAN+U    2.636
HSE06       2.320
other orders that lie below that rival in r²SCAN+U and weren't run in HSE06: 5, the nearest within 0.087 meV of the lowest

Classical Monte Carlo on the fitted couplings, without anisotropy, polymorph S8. The order parameter m is the root of the spins' share in their strongest wavevector, and the other columns are the largest cell's. χ is from the net moment's mean square with nothing subtracted, so in a cell with a net moment it grows with the cell
T (K)  m, 384 spins  m, 1728 spins  m, 3456 spins  C (k_B a spin)  χ (μB/T a spin)  net moment / saturation  wavevector
3.99   0.657         0.630          0.527          1.05            0.000232         0.002                    0.167 0.722 0.25
5      0.678         0.570          0.550          1.04            0.000262         0.003                    0.167 0.722 0.5
6.55   0.620         0.561          0.581          0.87            0.000255         0.003                    0.167 0.722 0.25
8.69   0.561         0.506          0.539          0.97            0.000226         0.003                    0.167 0.722 0.25
10.7   0.539         0.529          0.542          1.17            0.000232         0.004                    0.167 0.722 0
14.3   0.541         0.515          0.414          1.30            0.000252         0.004                    0.167 0.722 0.75
18.9   0.455         0.450          0.311          1.09            0.000253         0.005                    0.167 0.722 0
23.4   0.365         0.324          0.186          1.31            0.000273         0.006                    0.167 0.722 0
31     0.315         0.181          0.129          1.16            0.00032          0.007                    0.167 0.722 0

Peaks in that Monte Carlo, polymorph S8
spins  peak of m's variance (K)  maximum of smoothed C (K)  its height (k_B a spin)
384    17.1                      14.3                       1.31
1728   14.32                     23.4                       1.39
3456   12.56                     15.3                       1.33
peak of m's variance for 8 sets of couplings drawn from the fit's errors, each cooled through half as many temperatures, 384 spins (K): 13.35, 11.63, 15.33, 13.38, 19.14, 7.05, 15.11, 30.38
their standard deviation (K): 6.87
m at the lowest temperature (2 K), from the smallest cell to the largest: 0.721, 0.615, 0.549
the largest cell's strongest wavevector at the 22 temperatures below the peak: 0.167 0.722 0.25 at 10; 0.167 0.722 0 at 5; 0.167 0.722 0.5 at 4; 0.167 0.722 0.75 at 3
its highest m there: 0.612, too low to establish an order with one wavevector

The lowest order after its own relaxation in r²SCAN+U+D4, polymorph S8. A supercell has its own k-mesh, so this energy doesn't compare with the primitive cell's
state         atoms  volume (Å³ an atom)  space group  E (eV)         gap (eV)  moments (μB)
lowest order  40     31.351               P1           -153062.57262  1.137     Cu +0.46,+0.46,-0.46,-0.46 Br |m| 0.00 to 0.17


Our DFT code, the lowest of the runs with spin–orbit coupling, polymorph S8. Fully relativistic potentials give this energy a zero of its own.
  R²SCAN+U gives a shell that isn't half full too little orbital moment, in an f shell by several times, so its orbital and total
  moments here are unreliable
Magnetization: |M| = 0.0000 μB,  M = (-0.0000, -0.0000, -0.0000) μB
E sigma→0 (E₀):  -152821.433839 eV
--- Hubbard shell moments (per corrected site; Tr N in electrons; μ in μ_B) ---
  shell 0 (Cu): Tr N=9.5490  μ_S=(+0.2985, -0.2460, -0.1454)  μ_L=(+0.0089, -0.0027, -0.0014)  μ=(+0.3074, -0.2487, -0.1468)
  shell 1 (Cu): Tr N=9.5488  μ_S=(+0.2986, -0.2461, -0.1455)  μ_L=(+0.0089, -0.0028, -0.0014)  μ=(+0.3075, -0.2489, -0.1469)
  shell 2 (Cu): Tr N=9.5490  μ_S=(-0.2985, +0.2460, +0.1454)  μ_L=(-0.0089, +0.0027, +0.0014)  μ=(-0.3074, +0.2487, +0.1468)
  shell 3 (Cu): Tr N=9.5487  μ_S=(-0.2986, +0.2462, +0.1455)  μ_L=(-0.0089, +0.0028, +0.0014)  μ=(-0.3075, +0.2489, +0.1469)



Our DFT code, high-frequency dielectric tensor by linear response in HSE06, polymorph S8, and the hybrid's share of exact exchange
  3.629   -0.324   -0.227
 -0.324    3.833   -0.056
 -0.227   -0.056    3.397
3 / trace = 3 / 10.859 = 0.276
Our DFT code warned that the k-mesh looks too coarse for this response.


The lowest order's own cell after that relaxation, and its moments over 0.3 μB, polymorph S8
a =   0.7685   6.1253  -0.0786  (Å; length 6.174)
b =  -8.4358  -0.0497   0.0265  (Å; length 8.436)
c =  -2.4696   1.2006  23.8849  (Å; length 24.042)
element  fractional position   moment (μB)
Cu       0.0367 0.3401 0.0002  +0.63
Cu       0.5375 0.0937 0.9997  +0.63
Cu       0.0367 0.8400 0.0002  -0.63
Cu       0.5375 0.5937 0.9997  -0.63

Starting structure, polymorph S9, as r²SCAN+rVV10 relaxed it
atoms  volume (Å³ an atom)
20     30.320

Our DFT code, linear response in r²SCAN+U, polymorph S9, in a first state, with U in = Cu 4.0 eV, cell repeated 2×2×1
Crystal: 80 atoms, lattice volume = 2425.587 Å³
Cu (atom 2 and its equivalents): n₀ = 9.5455, χ₀ = -0.1307 eV⁻¹, χ = -0.0887 eV⁻¹, U = 3.624 eV
Cu (atom 3 and its equivalents): n₀ = 9.5426, χ₀ = -0.1303 eV⁻¹, χ = -0.0888 eV⁻¹, U = 3.591 eV

Our DFT code, linear response in r²SCAN+U, polymorph S9, in the lowest state of the search below, with U in = Cu 3.61 eV, cell repeated 2×2×1
Crystal: 80 atoms, lattice volume = 2425.587 Å³
Cu (atom 2 and its equivalents): n₀ = 9.5414, χ₀ = -0.1312 eV⁻¹, χ = -0.0892 eV⁻¹, U = 3.586 eV
Cu (atom 3 and its equivalents): n₀ = 9.5386, χ₀ = -0.1308 eV⁻¹, χ = -0.0893 eV⁻¹, U = 3.555 eV

U by element, polymorph S9. The U used comes from the state before the last search, as the mean over that element's sites, and the last column is how far it moves when recalculated in that search's lowest state
element  U used (eV)  from             change (eV)
Cu       3.61         linear response  -0.04

Occupation-matrix control in r²SCAN+U, polymorph S9, Cu with 9 electrons: 5 of 5 starts converged (the shell has 5 high-spin fillings), and the lowest 5 are listed
start                                  above lowest (eV an ion)  gap (eV)  moments (μB)
↑ z2 xz yz x2-y2 xy, ↓ z2 xz yz xy     0.0000                    0.63      Cu +0.47,+0.47 Br |m| 0.00 to 0.19
↑ z2 xz yz x2-y2 xy, ↓ z2 xz x2-y2 xy  0.0000                    0.63      Cu +0.47,+0.47 Br |m| 0.00 to 0.19
↑ z2 xz yz x2-y2 xy, ↓ z2 xz yz x2-y2  0.1922                    0.00      Cu +0.00,+0.00
↑ z2 xz yz x2-y2 xy, ↓ z2 yz x2-y2 xy  0.1922                    0.00      Cu +0.00,-0.00
↑ z2 xz yz x2-y2 xy, ↓ xz yz x2-y2 xy  0.1950                    0.00      Cu +0.06,+0.01

Our DFT code, U-ramping in r²SCAN+U, polymorph S9 (some columns)
ramp step   1: up U = 0.0000 eV  F+E_penalty+E_count = -76530.26805542 eV  (n_scf = 28, accepted)
ramp step   2: up U = 0.2500 eV  F+E_penalty+E_count = -76530.19710297 eV  (n_scf = 8, accepted)
ramp step   3: up U = 0.5000 eV  F+E_penalty+E_count = -76530.12635568 eV  (n_scf = 8, accepted)
ramp step   4: up U = 1.0000 eV  F+E_penalty+E_count = -76529.98545461 eV  (n_scf = 9, accepted)
ramp step   5: up U = 1.5000 eV  F+E_penalty+E_count = -76529.84531557 eV  (n_scf = 9, accepted)
ramp step   6: up U = 2.2500 eV  F+E_penalty+E_count = -76529.63648171 eV  (n_scf = 11, accepted)
ramp step   7: up U = 3.0000 eV  F+E_penalty+E_count = -76529.42926019 eV  (n_scf = 11, accepted)
ramp step   8: up U = 3.6100 eV  F+E_penalty+E_count = -76529.26191084 eV  (n_scf = 11, accepted)

The routes to the ground state at that U, polymorph S9. Each is named for its start, which the run is free to leave. The fillings tried have the nominal charge's count of electrons, or one within an electron of it. Where none of them beat the state that the search began with, an element's lowest filling is that state's
route                          E (eV)        gap (eV)  moments (μB)
lowest of all                  -76529.26191  0.629     Cu +0.47,+0.47 Br |m| 0.00 to 0.19
each element's lowest filling  -76529.26191  0.627     Cu +0.47,+0.47 Br |m| 0.00 to 0.19
Our code's search              -76528.87754  0.0       Cu +0.00,+0.00
U-ramping                      -76529.26191  0.629     Cu +0.47,+0.47 Br |m| 0.00 to 0.19

The state that goes on, after relaxation of the cell and atoms in r²SCAN+U+D4, polymorph S9
state      atoms  volume (Å³ an atom)  space group  E (eV)        gap (eV)  moments (μB)
filling 1  20     31.146               P1           -76531.25057  0.62      Cu +0.47,+0.47 Br |m| 0.00 to 0.19

The primitive cell to which the supercells and wavevectors below refer, and its spins, polymorph S9
a =   4.2385  -0.0054  -0.0103  (Å; length 4.238)
b =   0.7245   6.1104   0.0117  (Å; length 6.153)
c =   2.0211  -0.1282  24.0436  (Å; length 24.129)
element  fractional position   moment (μB)
Cu       0.2394 0.6352 1.0000  +0.47
Cu       0.7372 0.1336 0.0001  +0.47

Collinear spin orders in r²SCAN+U, polymorph S9: the lowest 14 of 48, each against parallel spins in its own supercell (rows of the matrix on the primitive cell)
supercell    spins     above parallel (meV a primitive cell)  gap (eV)
101/013/004  uududdud  -31.102                                1.08
101/013/004  uuuddddu  -30.566                                1.07
101/013/004  uuuudddd  -29.858                                1.07
101/010/002  uudd      -29.759                                1.07
100/011/002  uudd      -29.689                                1.07
101/012/003  uududd    -22.573                                0.99
100/011/003  uududd    -22.412                                0.99
101/010/003  uuuddd    -22.303                                0.97
101/012/003  uuuudd    -21.223                                0.95
101/010/003  uuuudd    -21.095                                0.94
102/011/004  uuuduudd  -19.191                                0.91
101/012/004  uuuduudd  -19.166                                0.90
101/010/004  ddudduuu  -18.862                                0.96
101/013/004  uuuududd  -18.216                                0.77

The order that is called the lowest from here on, polymorph S9
uududdud in 101/013/004

Heisenberg fit, E = −Σ J s·s′ over pairs of unit spins within 13.5 Å, polymorph S9: 48 orders, rms energy 19.170 meV, rms miss of an order that is left out 0.932 meV
pair   distance (Å)  pairs a cell  J (meV)  error (meV)
Cu–Cu  3.52–3.53     2             8.928    0.119
Cu–Cu  3.92–3.95     2             -0.077   0.118
Cu–Cu  4.24–4.24     2             -0.050   0.117
Cu–Cu  6.15–6.15     2             0.020    0.094
Cu–Cu  6.73–6.74     2             0.141    0.174
Cu–Cu  7.05–7.05     2             -11.785  0.091
Cu–Cu  7.37–7.39     2             0.054    0.174
Cu–Cu  7.87–7.87     2             -0.160   0.123
Cu–Cu  8.48–8.48     2             -0.031   0.073
Cu–Cu  9.22–9.23     2             -0.012   0.110
Cu–Cu  9.70–9.72     2             0.115    0.110
Cu–Cu  9.88–9.88     2             0.038    0.170
Cu–Cu  10.58–10.58   2             -0.631   0.106
Cu–Cu  10.68–10.69   2             0.091    0.158
Cu–Cu  11.04–11.04   2             0.006    0.154
Cu–Cu  11.36–11.39   2             -0.107   0.159
Cu–Cu  11.79–11.82   2             -0.019   0.126
Cu–Cu  12.31–12.31   2             -0.098   0.070
Cu–Cu  12.54–12.54   2             -0.019   0.117
Cu–Cu  12.72–12.72   2             0.082    0.099
Cu–Cu  13.22–13.22   2             0.048    0.150
Cu–Cu  13.47–13.47   4             -0.034   0.106

Our DFT code, HSE06, polymorph S9, the lowest order, run in supercell 101/013/004
Crystal: 80 atoms, lattice volume = 2491.710 Å³
Magnetization: 0.0000 μB (340.0000 up, 340.0000 down)
Absolute magnetization: 8.1972 μB (∫|ρ↑−ρ↓|, with the PAW one-centre terms)
E sigma→0 (E₀):  -305532.192656 eV

Our DFT code, HSE06, polymorph S9, a rival (uuuddddu in 101/013/004), run in supercell 101/013/004
Crystal: 80 atoms, lattice volume = 2491.710 Å³
Magnetization: 0.0000 μB (340.0000 up, 340.0000 down)
Absolute magnetization: 8.1925 μB (∫|ρ↑−ρ↓|, with the PAW one-centre terms)
E sigma→0 (E₀):  -305532.191371 eV

That rival above the lowest order, polymorph S9. It is the closest among the orders that fit one supercell with the lowest, kept their moments before the hybrid and differ from it in the fitted pairs' alignments. The hybrid's difference is rounded to a hundredth of a meV
functional  meV a primitive cell
r²SCAN+U    0.536
HSE06       0.320

Classical Monte Carlo on the fitted couplings, without anisotropy, polymorph S9. The order parameter m is the root of the spins' share in their strongest wavevector, and the other columns are the largest cell's. χ is from the net moment's mean square with nothing subtracted, so in a cell with a net moment it grows with the cell
T (K)  m, 384 spins  m, 864 spins  m, 3072 spins  C (k_B a spin)  χ (μB/T a spin)  net moment / saturation  wavevector
4.03   0.673         0.499         0.540          0.92            0.000229         0.002                    0.375 0.812 0.75
5      0.529         0.466         0.519          0.93            0.000232         0.003                    0.375 0.812 0
6.61   0.562         0.473         0.471          0.94            0.000227         0.003                    0.375 0.812 0.25
8.77   0.543         0.439         0.488          1.26            0.000243         0.003                    0.375 0.812 0.25
10.8   0.524         0.404         0.464          1.21            0.000245         0.004                    0.375 0.812 0.75
14.4   0.458         0.343         0.305          1.17            0.000239         0.004                    0.375 0.812 0.25
19.1   0.368         0.276         0.188          1.25            0.000263         0.005                    0.375 0.812 0.75
23.6   0.330         0.238         0.153          1.03            0.000258         0.006                    0.5 0.062 0.5
31.3   0.285         0.211         0.124          0.97            0.000294         0.007                    0.375 0.812 0.25

Peaks in that Monte Carlo, polymorph S9
spins  peak of m's variance (K)  maximum of smoothed C (K)  its height (k_B a spin)
384    3.89                      13.4                       1.27
864    13.03                     25.3                       1.22
3072   12.69                     20                         1.22
peak of m's variance for 8 sets of couplings drawn from the fit's errors, each cooled through half as many temperatures, 384 spins (K): 26.99, 7.65, 15.26, 21.07, 28.67, 23.24, 13.51, 17.36
their standard deviation (K): 7.12
m at the lowest temperature (2 K), from the smallest cell to the largest: 0.796, 0.516, 0.520
the largest cell's strongest wavevector at the 22 temperatures below the peak: 0.375 0.812 0.75 at 10; 0.375 0.812 0.25 at 6; 0.375 0.812 0 at 4; 0.375 0.812 0.5 at 2
its highest m there: 0.614, too low to establish an order with one wavevector

The lowest order after its own relaxation in r²SCAN+U+D4, polymorph S9. A supercell has its own k-mesh, so this energy doesn't compare with the primitive cell's
state         atoms  volume (Å³ an atom)  space group  E (eV)         gap (eV)  moments (μB)
lowest order  80     31.269               P1           -306125.12427  1.097     Cu +0.46,+0.46,-0.46,+0.46,-0.46,-0.46,+0.46,-0.46 Br |m| 0.00 to 0.17


Our DFT code, the lowest of the runs with spin–orbit coupling, polymorph S9. Fully relativistic potentials give this energy a zero of its own.
  R²SCAN+U gives a shell that isn't half full too little orbital moment, in an f shell by several times, so its orbital and total
  moments here are unreliable
Magnetization: |M| = 0.0000 μB,  M = (+0.0000, -0.0000, +0.0000) μB
E sigma→0 (E₀):  -305643.224537 eV
--- Hubbard shell moments (per corrected site; Tr N in electrons; μ in μ_B) ---
  shell 0 (Cu): Tr N=9.5495  μ_S=(-0.0425, +0.3571, +0.2028)  μ_L=(+0.0017, +0.0080, +0.0032)  μ=(-0.0408, +0.3651, +0.2060)
  shell 1 (Cu): Tr N=9.5484  μ_S=(-0.0426, +0.3579, +0.2033)  μ_L=(+0.0017, +0.0076, +0.0032)  μ=(-0.0409, +0.3655, +0.2065)
  shell 2 (Cu): Tr N=9.5498  μ_S=(+0.0425, -0.3568, -0.2027)  μ_L=(-0.0017, -0.0080, -0.0032)  μ=(+0.0408, -0.3648, -0.2058)
  shell 3 (Cu): Tr N=9.5487  μ_S=(-0.0425, +0.3576, +0.2031)  μ_L=(+0.0017, +0.0076, +0.0032)  μ=(-0.0409, +0.3653, +0.2063)
  shell 4 (Cu): Tr N=9.5495  μ_S=(+0.0425, -0.3571, -0.2028)  μ_L=(-0.0017, -0.0080, -0.0032)  μ=(+0.0408, -0.3651, -0.2060)
  (the other shells' lines are left out)



Our DFT code, high-frequency dielectric tensor by linear response in HSE06, polymorph S9, and the hybrid's share of exact exchange
  3.602   -0.325   -0.023
 -0.325    3.817    0.043
 -0.023    0.043    3.380
3 / trace = 3 / 10.799 = 0.278
Our DFT code warned that the k-mesh looks too coarse for this response.

On the structure relaxed in r2SCAN+EpsX+D4, polymorph S9 (80 atoms, P1, 30.945 Å³ an atom). The gaps are between the points of a coarse k-mesh, and so are upper limits
method and order                E (eV)         gap (eV)  net moment (μB)  moments (μB)
r2SCAN+EpsX+D4, lowest order    -306057.99182  3.393     0.0              Cu +0.63,+0.63,-0.63,+0.63,-0.63,-0.63,+0.63,-0.63 Br |m| 0.00 to 0.14
r2SCAN+EpsX+D4, parallel spins  -306057.96299  3.196     8.0              Cu +0.63,+0.63,+0.63,+0.63,+0.63,+0.63,+0.63,+0.63 Br |m| 0.00 to 0.14
HSE06+D4, lowest order          -305550.25469  2.037     0.0              Cu +0.56,+0.56,-0.56,+0.56,-0.56,-0.56,+0.56,-0.56 Br |m| 0.00 to 0.16

The lowest order's own cell after that relaxation, and its moments over 0.3 μB, polymorph S9
a =   4.9884   6.1273  -0.0262  (Å; length 7.901)
b =  11.8965  -6.0216  -0.0073  (Å; length 13.334)
c =  -6.2442   0.2054 -24.0391  (Å; length 24.838)
element  fractional position   moment (μB)
Cu       0.5383 0.9026 0.9999  +0.63
Cu       0.2883 0.1524 0.0001  +0.63
Cu       0.7896 0.1501 0.9999  -0.63
Cu       0.5356 0.3998 0.9995  +0.63
Cu       0.0383 0.4026 0.9999  -0.63
Cu       0.7883 0.6524 0.0001  -0.63
Cu       0.2896 0.6501 0.9999  +0.63
Cu       0.0356 0.8998 0.9995  -0.63
